# Charges and bonding: Y2Ti3Pb3H30, polymorph S27

Calculated with VASP (r²SCAN+rVV10 and r²SCAN).

The nominal charges in Y2Ti3Pb3H30 are Y +3, Ti +4, Pb +4 and H -1.

Charges and bonding of Y2Ti3Pb3H30 in polymorph S27
Structure: S27 (P1), 38 atoms
Method: Bader basins of the density in r²SCAN with rVV10, by critic2

Bader charges (e) and basin volumes (Å³), as each element's mean (± is the change with lighter settings, and at least 0.01)
Y: +1.82 ± 0.01, nominal charge +3, volume 14.5, sites from +1.81 to +1.84
Ti: +1.45 ± 0.01, nominal charge +4, volume 10.5, sites from +1.41 to +1.50
H: -0.27 ± 0.01, nominal charge -1, volume 11.6, sites from -0.79 to +0.01
Pb: +0.01 ± 0.01, nominal charge +4, volume 32.4, sites from -0.03 to +0.04
Nominal charges are assumed with the formula, for every polymorph alike, and need not be this structure's oxidation states

Hirshfeld charges (e), as each element's mean
Y +0.38, Ti +0.21, H -0.05, Pb +0.04

Least density on the line between neighbours (e/Å³), as a mean, with their mean distance and the ELF there
H–H: 1.85 at 0.74 Å, ELF 1.00
Ti–H: 0.34 at 1.94 Å, ELF 0.18
Y–H: 0.24 at 2.26 Å, ELF 0.16
Pb–Pb: 0.13 at 3.49 Å, ELF 0.21

Range of the smooth density's electrostatic energy at the nuclei, among each element's sites (eV; not core levels: no exchange, correlation or one-centre terms)
Y 0.19, Ti 0.30, H 2.56, Pb 0.23

Wall time and hardware
Rough PBE steps, only to start the orbitals (for the charges; the 2 starts that it took to settle the electrons), in VASP at 600 eV, 38 atoms of S27 (P1), 52 k-points, 104 bands: 1396 s on 16 CPU cores (AMD EPYC)
r²SCAN+rVV10, self-consistent (for the charges; the 2 passes that it took to settle the electrons), in VASP at 600 eV, 38 atoms of S27 (P1), 52 k-points, 104 bands: 6004 s on 16 CPU cores (AMD EPYC)
r²SCAN+rVV10, ELF of converged orbitals (for the charges), in VASP at 600 eV, 38 atoms of S27 (P1), 52 k-points, 104 bands: 14 s on 16 CPU cores (AMD EPYC)
Rough PBE steps, only to start the orbitals (for the charges' error bars; the 2 starts that it took to settle the electrons), in VASP at 500 eV, 38 atoms of S27 (P1), 25 k-points, 103 bands: 330 s on 16 CPU cores (AMD EPYC)
r²SCAN, self-consistent (for the charges' error bars; the 2 passes that it took to settle the electrons), in VASP at 500 eV, 38 atoms of S27 (P1), 25 k-points, 103 bands: 1690 s on 16 CPU cores (AMD EPYC)
Bader basins in critic2, 38 atoms of S27 (P1), grid 60×60×800: 7.8 s with 16 CPU threads (AMD EPYC)
Hirshfeld charges in critic2, 38 atoms of S27 (P1), grid 60×60×800: 18.6 s with 16 CPU threads (AMD EPYC)
